# Tests for magnetic moments: CsAl3HgH12

The nominal charges in CsAl3HgH12 are Cs +1, Al +3, Hg +2 and H -1.

Our DFT code, spin-polarised r²SCAN, polymorph S1192, seeded moments: parallel (some lines and columns)
Crystal: 17 atoms, lattice volume = 254.352 Å³
Starting moments: Σ|m| = 17 μB on 17 of 17 sites
SCF iter   1: F=-21317.253710 eV  dr2=1.90e1  M=0.333 μB ∫|m|=2.744 μB
SCF iter   2: F=-21325.285904 eV  dr2=7.43e0  M=0.000 μB ∫|m|=1.676 μB
SCF iter  10: F=-21327.477551 eV  dr2=4.03e-6  M=0.000 μB ∫|m|=0.068 μB
SCF iter  19: F=-21327.478347 eV  dr2=6.05e-13  M=0.000 μB ∫|m|=0.000 μB
SCF converged after 19 iterations
Magnetization: 0.0000 μB (25.0000 up, 25.0000 down)
Absolute magnetization: 0.0000 μB (∫|ρ↑−ρ↓|, with the PAW one-centre terms)
E sigma→0 (E₀):  -21327.478347 eV

Our DFT code, spin-polarised r²SCAN, polymorph S1192, seeded moments: opposed 1 (some lines and columns)
Crystal: 17 atoms, lattice volume = 254.352 Å³
Starting moments: Σ|m| = 17 μB on 17 of 17 sites
SCF iter   1: F=-21317.242973 eV  dr2=1.76e1  M=0.000 μB ∫|m|=3.576 μB
SCF iter   2: F=-21324.301173 eV  dr2=7.20e0  M=0.000 μB ∫|m|=2.599 μB
SCF iter  10: F=-21327.477457 eV  dr2=7.65e-6  M=0.000 μB ∫|m|=0.066 μB
SCF iter  18: F=-21327.478347 eV  dr2=1.27e-11  M=0.000 μB ∫|m|=0.000 μB
SCF converged after 18 iterations
Magnetization: 0.0000 μB (25.0000 up, 25.0000 down)
Absolute magnetization: 0.0000 μB (∫|ρ↑−ρ↓|, with the PAW one-centre terms)
E sigma→0 (E₀):  -21327.478347 eV

Our DFT code, spin-polarised r²SCAN, polymorph S1192, seeded moments: opposed 2 (some lines and columns)
Crystal: 17 atoms, lattice volume = 254.352 Å³
Starting moments: Σ|m| = 17 μB on 17 of 17 sites
SCF iter   1: F=-21317.259408 eV  dr2=1.76e1  M=0.000 μB ∫|m|=3.058 μB
SCF iter   2: F=-21324.443221 eV  dr2=7.23e0  M=0.000 μB ∫|m|=2.170 μB
SCF iter  10: F=-21327.477567 eV  dr2=6.58e-6  M=0.000 μB ∫|m|=0.058 μB
SCF iter  19: F=-21327.478347 eV  dr2=6.13e-13  M=0.000 μB ∫|m|=0.000 μB
SCF converged after 19 iterations
Magnetization: 0.0000 μB (25.0000 up, 25.0000 down)
Absolute magnetization: 0.0000 μB (∫|ρ↑−ρ↓|, with the PAW one-centre terms)
E sigma→0 (E₀):  -21327.478347 eV

Our DFT code, spin-polarised r²SCAN, polymorph S1352, seeded moments: parallel (some lines and columns)
Crystal: 17 atoms, lattice volume = 262.997 Å³
Starting moments: Σ|m| = 17 μB on 17 of 17 sites
SCF iter   1: F=-21319.516130 eV  dr2=1.70e1  M=0.002 μB ∫|m|=2.893 μB
SCF iter   2: F=-21325.287561 eV  dr2=7.54e0  M=0.000 μB ∫|m|=1.656 μB
SCF iter  10: F=-21327.472227 eV  dr2=4.95e-6  M=0.000 μB ∫|m|=0.067 μB
SCF iter  19: F=-21327.472981 eV  dr2=1.25e-12  M=0.000 μB ∫|m|=0.000 μB
SCF converged after 19 iterations
Magnetization: 0.0000 μB (25.0000 up, 25.0000 down)
Absolute magnetization: 0.0000 μB (∫|ρ↑−ρ↓|, with the PAW one-centre terms)
E sigma→0 (E₀):  -21327.472981 eV

Our DFT code, spin-polarised r²SCAN, polymorph S1352, seeded moments: opposed 1 (some lines and columns)
Crystal: 17 atoms, lattice volume = 262.997 Å³
Starting moments: Σ|m| = 17 μB on 17 of 17 sites
SCF iter   1: F=-21317.911014 eV  dr2=1.68e1  M=0.000 μB ∫|m|=3.762 μB
SCF iter   2: F=-21324.416100 eV  dr2=7.11e0  M=0.000 μB ∫|m|=2.715 μB
SCF iter  10: F=-21327.472057 eV  dr2=6.50e-6  M=0.000 μB ∫|m|=0.070 μB
SCF iter  19: F=-21327.472981 eV  dr2=2.67e-12  M=0.000 μB ∫|m|=0.000 μB
SCF converged after 19 iterations
Magnetization: 0.0000 μB (25.0000 up, 25.0000 down)
Absolute magnetization: 0.0000 μB (∫|ρ↑−ρ↓|, with the PAW one-centre terms)
E sigma→0 (E₀):  -21327.472981 eV

Our DFT code, spin-polarised r²SCAN, polymorph S1352, seeded moments: opposed 2 (some lines and columns)
Crystal: 17 atoms, lattice volume = 262.997 Å³
Starting moments: Σ|m| = 17 μB on 17 of 17 sites
SCF iter   1: F=-21318.063345 eV  dr2=1.68e1  M=0.000 μB ∫|m|=3.088 μB
SCF iter   2: F=-21324.610077 eV  dr2=7.10e0  M=0.000 μB ∫|m|=2.191 μB
SCF iter  10: F=-21327.472105 eV  dr2=8.11e-6  M=0.000 μB ∫|m|=0.062 μB
SCF iter  19: F=-21327.472981 eV  dr2=1.03e-12  M=0.000 μB ∫|m|=0.000 μB
SCF converged after 19 iterations
Magnetization: 0.0000 μB (25.0000 up, 25.0000 down)
Absolute magnetization: 0.0000 μB (∫|ρ↑−ρ↓|, with the PAW one-centre terms)
E sigma→0 (E₀):  -21327.472981 eV

Our DFT code, spin-polarised r²SCAN, polymorph F2 (state F2-1), seeded moments: parallel (some lines and columns)
Crystal: 34 atoms, lattice volume = 419.980 Å³
Starting moments: Σ|m| = 34 μB on 34 of 34 sites
SCF iter   1: F=-42623.503772 eV  dr2=4.81e1  M=2.000 μB ∫|m|=4.625 μB
SCF iter   2: F=-42649.362130 eV  dr2=1.89e1  M=0.000 μB ∫|m|=2.574 μB
SCF iter  10: F=-42656.307755 eV  dr2=6.91e-5  M=0.000 μB ∫|m|=0.131 μB
SCF iter  19: F=-42656.309547 eV  dr2=1.76e-11  M=0.000 μB ∫|m|=0.000 μB
SCF converged after 19 iterations
Magnetization: 0.0000 μB (50.0000 up, 50.0000 down)
Absolute magnetization: 0.0000 μB (∫|ρ↑−ρ↓|, with the PAW one-centre terms)
E sigma→0 (E₀):  -42656.309547 eV

Our DFT code, spin-polarised r²SCAN, polymorph F2 (state F2-1), seeded moments: opposed 1 (some lines and columns)
Crystal: 34 atoms, lattice volume = 419.980 Å³
Starting moments: Σ|m| = 34 μB on 34 of 34 sites
SCF iter   1: F=-42633.460279 eV  dr2=3.55e1  M=0.000 μB ∫|m|=6.884 μB
SCF iter   2: F=-42649.866991 eV  dr2=1.38e1  M=0.000 μB ∫|m|=4.766 μB
SCF iter  10: F=-42656.308462 eV  dr2=8.51e-6  M=0.000 μB ∫|m|=0.092 μB
SCF iter  18: F=-42656.309547 eV  dr2=2.81e-11  M=0.000 μB ∫|m|=0.000 μB
SCF converged after 18 iterations
Magnetization: 0.0000 μB (50.0000 up, 50.0000 down)
Absolute magnetization: 0.0000 μB (∫|ρ↑−ρ↓|, with the PAW one-centre terms)
E sigma→0 (E₀):  -42656.309547 eV

Our DFT code, spin-polarised r²SCAN, polymorph F2 (state F2-1), seeded moments: opposed 2 (some lines and columns)
Crystal: 34 atoms, lattice volume = 419.980 Å³
Starting moments: Σ|m| = 34 μB on 34 of 34 sites
SCF iter   1: F=-42633.113706 eV  dr2=3.58e1  M=0.000 μB ∫|m|=6.301 μB
SCF iter   2: F=-42649.993261 eV  dr2=1.39e1  M=0.000 μB ∫|m|=4.278 μB
SCF iter  10: F=-42656.308409 eV  dr2=8.75e-6  M=0.000 μB ∫|m|=0.092 μB
SCF iter  18: F=-42656.309547 eV  dr2=2.34e-11  M=0.000 μB ∫|m|=0.000 μB
SCF converged after 18 iterations
Magnetization: 0.0000 μB (50.0000 up, 50.0000 down)
Absolute magnetization: 0.0000 μB (∫|ρ↑−ρ↓|, with the PAW one-centre terms)
E sigma→0 (E₀):  -42656.309547 eV

Our DFT code, spin-polarised r²SCAN, polymorph F3 (state F3-3), seeded moments: parallel (some lines and columns)
Crystal: 34 atoms, lattice volume = 425.433 Å³
Starting moments: Σ|m| = 34 μB on 34 of 34 sites
SCF iter   1: F=-42609.766582 eV  dr2=6.13e1  M=3.379 μB ∫|m|=5.014 μB
SCF iter   2: F=-42648.425688 eV  dr2=1.93e1  M=0.123 μB ∫|m|=2.646 μB
SCF iter  10: F=-42656.180132 eV  dr2=1.14e-4  M=0.000 μB ∫|m|=0.132 μB
SCF iter  19: F=-42656.181976 eV  dr2=2.60e-11  M=0.000 μB ∫|m|=0.000 μB
SCF converged after 19 iterations
Magnetization: 0.0000 μB (50.0000 up, 50.0000 down)
Absolute magnetization: 0.0000 μB (∫|ρ↑−ρ↓|, with the PAW one-centre terms)
E sigma→0 (E₀):  -42656.181976 eV

Our DFT code, spin-polarised r²SCAN, polymorph F3 (state F3-3), seeded moments: opposed 1 (some lines and columns)
Crystal: 34 atoms, lattice volume = 425.433 Å³
Starting moments: Σ|m| = 34 μB on 34 of 34 sites
SCF iter   1: F=-42628.306636 eV  dr2=4.14e1  M=0.000 μB ∫|m|=6.542 μB
SCF iter   2: F=-42649.134377 eV  dr2=1.44e1  M=0.000 μB ∫|m|=4.546 μB
SCF iter  10: F=-42656.180927 eV  dr2=9.73e-6  M=0.000 μB ∫|m|=0.090 μB
SCF iter  19: F=-42656.181976 eV  dr2=3.02e-12  M=0.000 μB ∫|m|=0.000 μB
SCF converged after 19 iterations
Magnetization: 0.0000 μB (50.0000 up, 50.0000 down)
Absolute magnetization: 0.0000 μB (∫|ρ↑−ρ↓|, with the PAW one-centre terms)
E sigma→0 (E₀):  -42656.181976 eV

Our DFT code, spin-polarised r²SCAN, polymorph F3 (state F3-3), seeded moments: opposed 2 (some lines and columns)
Crystal: 34 atoms, lattice volume = 425.433 Å³
Starting moments: Σ|m| = 34 μB on 34 of 34 sites
SCF iter   1: F=-42626.968164 eV  dr2=4.29e1  M=0.001 μB ∫|m|=6.045 μB
SCF iter   2: F=-42649.493187 eV  dr2=1.43e1  M=0.000 μB ∫|m|=4.051 μB
SCF iter  10: F=-42656.180951 eV  dr2=1.28e-5  M=0.000 μB ∫|m|=0.089 μB
SCF iter  19: F=-42656.181976 eV  dr2=2.54e-12  M=0.000 μB ∫|m|=0.000 μB
SCF converged after 19 iterations
Magnetization: 0.0000 μB (50.0000 up, 50.0000 down)
Absolute magnetization: 0.0000 μB (∫|ρ↑−ρ↓|, with the PAW one-centre terms)
E sigma→0 (E₀):  -42656.181976 eV

Our DFT code, spin-polarised r²SCAN, polymorph S109, seeded moments: parallel (some lines and columns)
Crystal: 34 atoms, lattice volume = 457.433 Å³
Starting moments: Σ|m| = 34 μB on 34 of 34 sites
SCF iter   1: F=-42627.669357 eV  dr2=4.53e1  M=1.825 μB ∫|m|=4.885 μB
SCF iter   2: F=-42649.237458 eV  dr2=1.93e1  M=0.000 μB ∫|m|=2.773 μB
SCF iter  11: F=-42656.021301 eV  dr2=1.36e-5  M=0.000 μB ∫|m|=0.057 μB
SCF iter  20: F=-42656.021612 eV  dr2=2.81e-12  M=0.000 μB ∫|m|=0.000 μB
SCF converged after 20 iterations
Magnetization: 0.0000 μB (50.0000 up, 50.0000 down)
Absolute magnetization: 0.0000 μB (∫|ρ↑−ρ↓|, with the PAW one-centre terms)
E sigma→0 (E₀):  -42656.021612 eV

Our DFT code, spin-polarised r²SCAN, polymorph S109, seeded moments: opposed 1 (some lines and columns)
Crystal: 34 atoms, lattice volume = 457.433 Å³
Starting moments: Σ|m| = 34 μB on 34 of 34 sites
SCF iter   1: F=-42632.708710 eV  dr2=3.77e1  M=0.000 μB ∫|m|=6.471 μB
SCF iter   2: F=-42649.558267 eV  dr2=1.45e1  M=0.000 μB ∫|m|=4.528 μB
SCF iter  10: F=-42656.020360 eV  dr2=1.21e-5  M=0.000 μB ∫|m|=0.097 μB
SCF iter  19: F=-42656.021612 eV  dr2=3.85e-12  M=0.000 μB ∫|m|=0.000 μB
SCF converged after 19 iterations
Magnetization: 0.0000 μB (50.0000 up, 50.0000 down)
Absolute magnetization: 0.0000 μB (∫|ρ↑−ρ↓|, with the PAW one-centre terms)
E sigma→0 (E₀):  -42656.021612 eV

Our DFT code, spin-polarised r²SCAN, polymorph S109, seeded moments: opposed 2 (some lines and columns)
Crystal: 34 atoms, lattice volume = 457.433 Å³
Starting moments: Σ|m| = 34 μB on 34 of 34 sites
SCF iter   1: F=-42632.355423 eV  dr2=3.81e1  M=-0.000 μB ∫|m|=6.302 μB
SCF iter   2: F=-42649.613300 eV  dr2=1.46e1  M=0.000 μB ∫|m|=4.357 μB
SCF iter  10: F=-42656.020179 eV  dr2=1.21e-5  M=0.000 μB ∫|m|=0.104 μB
SCF iter  19: F=-42656.021612 eV  dr2=3.70e-12  M=0.000 μB ∫|m|=0.000 μB
SCF converged after 19 iterations
Magnetization: 0.0000 μB (50.0000 up, 50.0000 down)
Absolute magnetization: 0.0000 μB (∫|ρ↑−ρ↓|, with the PAW one-centre terms)
E sigma→0 (E₀):  -42656.021612 eV

Our DFT code, spin-polarised r²SCAN, polymorph S1182, seeded moments: parallel (some lines and columns)
Crystal: 17 atoms, lattice volume = 275.068 Å³
Starting moments: Σ|m| = 17 μB on 17 of 17 sites
SCF iter   1: F=-21319.604005 eV  dr2=1.70e1  M=0.001 μB ∫|m|=2.916 μB
SCF iter   2: F=-21325.282603 eV  dr2=7.65e0  M=0.000 μB ∫|m|=1.681 μB
SCF iter  10: F=-21327.502378 eV  dr2=6.06e-6  M=0.000 μB ∫|m|=0.067 μB
SCF iter  19: F=-21327.503138 eV  dr2=1.46e-12  M=0.000 μB ∫|m|=0.000 μB
SCF converged after 19 iterations
Magnetization: 0.0000 μB (25.0000 up, 25.0000 down)
Absolute magnetization: 0.0000 μB (∫|ρ↑−ρ↓|, with the PAW one-centre terms)
E sigma→0 (E₀):  -21327.503138 eV

Our DFT code, spin-polarised r²SCAN, polymorph S1182, seeded moments: opposed 1 (some lines and columns)
Crystal: 17 atoms, lattice volume = 275.068 Å³
Starting moments: Σ|m| = 17 μB on 17 of 17 sites
SCF iter   1: F=-21317.913446 eV  dr2=1.69e1  M=0.000 μB ∫|m|=3.846 μB
SCF iter   2: F=-21324.338229 eV  dr2=7.21e0  M=0.000 μB ∫|m|=2.807 μB
SCF iter  10: F=-21327.502169 eV  dr2=9.92e-6  M=0.000 μB ∫|m|=0.072 μB
SCF iter  19: F=-21327.503138 eV  dr2=1.32e-12  M=0.000 μB ∫|m|=0.000 μB
SCF converged after 19 iterations
Magnetization: 0.0000 μB (25.0000 up, 25.0000 down)
Absolute magnetization: 0.0000 μB (∫|ρ↑−ρ↓|, with the PAW one-centre terms)
E sigma→0 (E₀):  -21327.503138 eV

Our DFT code, spin-polarised r²SCAN, polymorph S1182, seeded moments: opposed 2 (some lines and columns)
Crystal: 17 atoms, lattice volume = 275.068 Å³
Starting moments: Σ|m| = 17 μB on 17 of 17 sites
SCF iter   1: F=-21318.161336 eV  dr2=1.68e1  M=0.000 μB ∫|m|=3.179 μB
SCF iter   2: F=-21324.587320 eV  dr2=7.22e0  M=0.000 μB ∫|m|=2.256 μB
SCF iter  10: F=-21327.502267 eV  dr2=8.90e-6  M=0.000 μB ∫|m|=0.062 μB
SCF iter  19: F=-21327.503138 eV  dr2=1.02e-12  M=0.000 μB ∫|m|=0.000 μB
SCF converged after 19 iterations
Magnetization: 0.0000 μB (25.0000 up, 25.0000 down)
Absolute magnetization: 0.0000 μB (∫|ρ↑−ρ↓|, with the PAW one-centre terms)
E sigma→0 (E₀):  -21327.503138 eV

Our DFT code, spin-polarised r²SCAN, polymorph S17, seeded moments: parallel (some lines and columns)
Crystal: 34 atoms, lattice volume = 431.108 Å³
Starting moments: Σ|m| = 34 μB on 34 of 34 sites
SCF iter   1: F=-42623.178158 eV  dr2=4.88e1  M=2.000 μB ∫|m|=4.678 μB
SCF iter   2: F=-42652.804209 eV  dr2=1.27e1  M=0.000 μB ∫|m|=2.618 μB
SCF iter  10: F=-42656.161506 eV  dr2=1.01e-5  M=0.000 μB ∫|m|=0.088 μB
SCF iter  18: F=-42656.162301 eV  dr2=2.13e-11  M=0.000 μB ∫|m|=0.000 μB
SCF converged after 18 iterations
Magnetization: 0.0000 μB (50.0000 up, 50.0000 down)
Absolute magnetization: 0.0000 μB (∫|ρ↑−ρ↓|, with the PAW one-centre terms)
E sigma→0 (E₀):  -42656.162301 eV

Our DFT code, spin-polarised r²SCAN, polymorph S17, seeded moments: opposed 1 (some lines and columns)
Crystal: 34 atoms, lattice volume = 431.108 Å³
Starting moments: Σ|m| = 34 μB on 34 of 34 sites
SCF iter   1: F=-42633.674760 eV  dr2=3.50e1  M=-0.000 μB ∫|m|=6.753 μB
SCF iter   2: F=-42649.639125 eV  dr2=1.38e1  M=0.000 μB ∫|m|=4.748 μB
SCF iter  10: F=-42656.161136 eV  dr2=1.05e-5  M=0.000 μB ∫|m|=0.091 μB
SCF iter  19: F=-42656.162301 eV  dr2=2.63e-12  M=0.000 μB ∫|m|=0.000 μB
SCF converged after 19 iterations
Magnetization: 0.0000 μB (50.0000 up, 50.0000 down)
Absolute magnetization: 0.0000 μB (∫|ρ↑−ρ↓|, with the PAW one-centre terms)
E sigma→0 (E₀):  -42656.162301 eV

Our DFT code, spin-polarised r²SCAN, polymorph S17, seeded moments: opposed 2 (some lines and columns)
Crystal: 34 atoms, lattice volume = 431.108 Å³
Starting moments: Σ|m| = 34 μB on 34 of 34 sites
SCF iter   1: F=-42633.739088 eV  dr2=3.53e1  M=0.000 μB ∫|m|=6.108 μB
SCF iter   2: F=-42650.029961 eV  dr2=1.38e1  M=0.000 μB ∫|m|=4.154 μB
SCF iter  10: F=-42656.161236 eV  dr2=1.15e-5  M=0.000 μB ∫|m|=0.090 μB
SCF iter  19: F=-42656.162301 eV  dr2=4.29e-12  M=0.000 μB ∫|m|=0.000 μB
SCF converged after 19 iterations
Magnetization: 0.0000 μB (50.0000 up, 50.0000 down)
Absolute magnetization: 0.0000 μB (∫|ρ↑−ρ↓|, with the PAW one-centre terms)
E sigma→0 (E₀):  -42656.162301 eV

Our DFT code, spin-polarised r²SCAN, polymorph S19, seeded moments: parallel (some lines and columns)
Crystal: 34 atoms, lattice volume = 423.084 Å³
Starting moments: Σ|m| = 34 μB on 34 of 34 sites
SCF iter   1: F=-42632.586333 eV  dr2=3.85e1  M=1.105 μB ∫|m|=4.699 μB
SCF iter   2: F=-42649.246150 eV  dr2=1.89e1  M=0.000 μB ∫|m|=2.589 μB
SCF iter  10: F=-42656.160394 eV  dr2=3.00e-5  M=0.000 μB ∫|m|=0.131 μB
SCF iter  19: F=-42656.162187 eV  dr2=1.71e-11  M=0.000 μB ∫|m|=0.000 μB
SCF converged after 19 iterations
Magnetization: 0.0000 μB (50.0000 up, 50.0000 down)
Absolute magnetization: 0.0000 μB (∫|ρ↑−ρ↓|, with the PAW one-centre terms)
E sigma→0 (E₀):  -42656.162187 eV

Our DFT code, spin-polarised r²SCAN, polymorph S19, seeded moments: opposed 1 (some lines and columns)
Crystal: 34 atoms, lattice volume = 423.084 Å³
Starting moments: Σ|m| = 34 μB on 34 of 34 sites
SCF iter   1: F=-42634.512025 eV  dr2=3.39e1  M=0.000 μB ∫|m|=6.729 μB
SCF iter   2: F=-42649.701474 eV  dr2=1.37e1  M=0.000 μB ∫|m|=4.662 μB
SCF iter  10: F=-42656.161164 eV  dr2=1.04e-5  M=0.000 μB ∫|m|=0.087 μB
SCF iter  18: F=-42656.162187 eV  dr2=2.37e-11  M=0.000 μB ∫|m|=0.000 μB
SCF converged after 18 iterations
Magnetization: 0.0000 μB (50.0000 up, 50.0000 down)
Absolute magnetization: 0.0000 μB (∫|ρ↑−ρ↓|, with the PAW one-centre terms)
E sigma→0 (E₀):  -42656.162187 eV

Our DFT code, spin-polarised r²SCAN, polymorph S19, seeded moments: opposed 2 (some lines and columns)
Crystal: 34 atoms, lattice volume = 423.084 Å³
Starting moments: Σ|m| = 34 μB on 34 of 34 sites
SCF iter   1: F=-42634.214769 eV  dr2=3.41e1  M=0.000 μB ∫|m|=6.001 μB
SCF iter   2: F=-42649.926076 eV  dr2=1.38e1  M=0.000 μB ∫|m|=4.050 μB
SCF iter  10: F=-42656.161038 eV  dr2=1.23e-5  M=0.000 μB ∫|m|=0.091 μB
SCF iter  19: F=-42656.162187 eV  dr2=3.50e-12  M=0.000 μB ∫|m|=0.000 μB
SCF converged after 19 iterations
Magnetization: 0.0000 μB (50.0000 up, 50.0000 down)
Absolute magnetization: 0.0000 μB (∫|ρ↑−ρ↓|, with the PAW one-centre terms)
E sigma→0 (E₀):  -42656.162187 eV

Our DFT code, spin-polarised r²SCAN, polymorph S21, seeded moments: parallel (some lines and columns)
Crystal: 34 atoms, lattice volume = 431.907 Å³
Starting moments: Σ|m| = 34 μB on 34 of 34 sites
SCF iter   1: F=-42602.775008 eV  dr2=7.09e1  M=3.000 μB ∫|m|=4.771 μB
SCF iter   2: F=-42652.958546 eV  dr2=1.22e1  M=0.000 μB ∫|m|=2.652 μB
SCF iter  10: F=-42656.081578 eV  dr2=6.99e-6  M=0.000 μB ∫|m|=0.079 μB
SCF iter  19: F=-42656.082228 eV  dr2=2.51e-12  M=0.000 μB ∫|m|=0.000 μB
SCF converged after 19 iterations
Magnetization: 0.0000 μB (50.0000 up, 50.0000 down)
Absolute magnetization: 0.0000 μB (∫|ρ↑−ρ↓|, with the PAW one-centre terms)
E sigma→0 (E₀):  -42656.082228 eV

Our DFT code, spin-polarised r²SCAN, polymorph S21, seeded moments: opposed 1 (some lines and columns)
Crystal: 34 atoms, lattice volume = 431.907 Å³
Starting moments: Σ|m| = 34 μB on 34 of 34 sites
SCF iter   1: F=-42617.653101 eV  dr2=5.34e1  M=0.432 μB ∫|m|=6.763 μB
SCF iter   2: F=-42649.917965 eV  dr2=1.32e1  M=0.000 μB ∫|m|=4.497 μB
SCF iter  10: F=-42656.080982 eV  dr2=1.25e-5  M=0.000 μB ∫|m|=0.094 μB
SCF iter  19: F=-42656.082228 eV  dr2=3.45e-12  M=0.000 μB ∫|m|=0.000 μB
SCF converged after 19 iterations
Magnetization: 0.0000 μB (50.0000 up, 50.0000 down)
Absolute magnetization: 0.0000 μB (∫|ρ↑−ρ↓|, with the PAW one-centre terms)
E sigma→0 (E₀):  -42656.082228 eV

Our DFT code, spin-polarised r²SCAN, polymorph S21, seeded moments: opposed 2 (some lines and columns)
Crystal: 34 atoms, lattice volume = 431.907 Å³
Starting moments: Σ|m| = 34 μB on 34 of 34 sites
SCF iter   1: F=-42616.948663 eV  dr2=5.39e1  M=-0.664 μB ∫|m|=6.344 μB
SCF iter   2: F=-42642.352477 eV  dr2=2.41e1  M=-0.000 μB ∫|m|=4.413 μB
SCF iter  10: F=-42656.080263 eV  dr2=3.99e-5  M=0.000 μB ∫|m|=0.116 μB
SCF iter  19: F=-42656.082228 eV  dr2=4.32e-12  M=0.000 μB ∫|m|=0.000 μB
SCF converged after 19 iterations
Magnetization: 0.0000 μB (50.0000 up, 50.0000 down)
Absolute magnetization: 0.0000 μB (∫|ρ↑−ρ↓|, with the PAW one-centre terms)
E sigma→0 (E₀):  -42656.082228 eV

Our DFT code, spin-polarised r²SCAN, polymorph S30, seeded moments: parallel (some lines and columns)
Crystal: 34 atoms, lattice volume = 425.136 Å³
Starting moments: Σ|m| = 34 μB on 34 of 34 sites
SCF iter   1: F=-42630.057052 eV  dr2=3.98e1  M=1.768 μB ∫|m|=4.666 μB
SCF iter   2: F=-42649.656038 eV  dr2=1.83e1  M=0.000 μB ∫|m|=2.610 μB
SCF iter  10: F=-42656.156811 eV  dr2=4.75e-5  M=0.000 μB ∫|m|=0.132 μB
SCF iter  19: F=-42656.158643 eV  dr2=1.36e-11  M=0.000 μB ∫|m|=0.000 μB
SCF converged after 19 iterations
Magnetization: 0.0000 μB (50.0000 up, 50.0000 down)
Absolute magnetization: 0.0000 μB (∫|ρ↑−ρ↓|, with the PAW one-centre terms)
E sigma→0 (E₀):  -42656.158643 eV

Our DFT code, spin-polarised r²SCAN, polymorph S30, seeded moments: opposed 1 (some lines and columns)
Crystal: 34 atoms, lattice volume = 425.136 Å³
Starting moments: Σ|m| = 34 μB on 34 of 34 sites
SCF iter   1: F=-42635.045910 eV  dr2=3.31e1  M=0.000 μB ∫|m|=6.523 μB
SCF iter   2: F=-42649.776010 eV  dr2=1.36e1  M=0.000 μB ∫|m|=4.545 μB
SCF iter  10: F=-42656.157625 eV  dr2=1.02e-5  M=0.000 μB ∫|m|=0.087 μB
SCF iter  19: F=-42656.158643 eV  dr2=2.88e-12  M=0.000 μB ∫|m|=0.000 μB
SCF converged after 19 iterations
Magnetization: 0.0000 μB (50.0000 up, 50.0000 down)
Absolute magnetization: 0.0000 μB (∫|ρ↑−ρ↓|, with the PAW one-centre terms)
E sigma→0 (E₀):  -42656.158643 eV

Our DFT code, spin-polarised r²SCAN, polymorph S30, seeded moments: opposed 2 (some lines and columns)
Crystal: 34 atoms, lattice volume = 425.136 Å³
Starting moments: Σ|m| = 34 μB on 34 of 34 sites
SCF iter   1: F=-42635.294235 eV  dr2=3.32e1  M=0.000 μB ∫|m|=6.176 μB
SCF iter   2: F=-42649.988802 eV  dr2=1.37e1  M=0.000 μB ∫|m|=4.232 μB
SCF iter  10: F=-42656.157569 eV  dr2=9.99e-6  M=0.000 μB ∫|m|=0.087 μB
SCF iter  19: F=-42656.158643 eV  dr2=3.92e-12  M=0.000 μB ∫|m|=0.000 μB
SCF converged after 19 iterations
Magnetization: 0.0000 μB (50.0000 up, 50.0000 down)
Absolute magnetization: 0.0000 μB (∫|ρ↑−ρ↓|, with the PAW one-centre terms)
E sigma→0 (E₀):  -42656.158643 eV

Our DFT code, spin-polarised r²SCAN, polymorph S35, seeded moments: parallel (some lines and columns)
Crystal: 34 atoms, lattice volume = 427.702 Å³
Starting moments: Σ|m| = 34 μB on 34 of 34 sites
SCF iter   1: F=-42604.254333 eV  dr2=6.86e1  M=3.258 μB ∫|m|=4.977 μB
SCF iter   2: F=-42652.754990 eV  dr2=1.26e1  M=0.000 μB ∫|m|=2.725 μB
SCF iter  10: F=-42656.181719 eV  dr2=5.81e-6  M=0.000 μB ∫|m|=0.072 μB
SCF iter  19: F=-42656.182245 eV  dr2=2.70e-12  M=0.000 μB ∫|m|=0.000 μB
SCF converged after 19 iterations
Magnetization: 0.0000 μB (50.0000 up, 50.0000 down)
Absolute magnetization: 0.0000 μB (∫|ρ↑−ρ↓|, with the PAW one-centre terms)
E sigma→0 (E₀):  -42656.182245 eV

Our DFT code, spin-polarised r²SCAN, polymorph S35, seeded moments: opposed 1 (some lines and columns)
Crystal: 34 atoms, lattice volume = 427.702 Å³
Starting moments: Σ|m| = 34 μB on 34 of 34 sites
SCF iter   1: F=-42615.513778 eV  dr2=5.52e1  M=-0.267 μB ∫|m|=7.115 μB
SCF iter   2: F=-42649.870967 eV  dr2=1.31e1  M=0.000 μB ∫|m|=4.778 μB
SCF iter  10: F=-42656.180995 eV  dr2=1.45e-5  M=0.000 μB ∫|m|=0.097 μB
SCF iter  19: F=-42656.182245 eV  dr2=8.73e-12  M=0.000 μB ∫|m|=0.000 μB
SCF converged after 19 iterations
Magnetization: 0.0000 μB (50.0000 up, 50.0000 down)
Absolute magnetization: 0.0000 μB (∫|ρ↑−ρ↓|, with the PAW one-centre terms)
E sigma→0 (E₀):  -42656.182245 eV

Our DFT code, spin-polarised r²SCAN, polymorph S35, seeded moments: opposed 2 (some lines and columns)
Crystal: 34 atoms, lattice volume = 427.702 Å³
Starting moments: Σ|m| = 34 μB on 34 of 34 sites
SCF iter   1: F=-42618.877719 eV  dr2=5.16e1  M=0.257 μB ∫|m|=6.413 μB
SCF iter   2: F=-42643.616928 eV  dr2=2.30e1  M=0.000 μB ∫|m|=4.398 μB
SCF iter  10: F=-42656.179187 eV  dr2=1.38e-4  M=0.000 μB ∫|m|=0.147 μB
SCF iter  19: F=-42656.182245 eV  dr2=2.06e-11  M=0.000 μB ∫|m|=0.000 μB
SCF converged after 19 iterations
Magnetization: 0.0000 μB (50.0000 up, 50.0000 down)
Absolute magnetization: 0.0000 μB (∫|ρ↑−ρ↓|, with the PAW one-centre terms)
E sigma→0 (E₀):  -42656.182245 eV

Our DFT code, spin-polarised r²SCAN, polymorph S962, seeded moments: parallel (some lines and columns)
Crystal: 17 atoms, lattice volume = 262.325 Å³
Starting moments: Σ|m| = 17 μB on 17 of 17 sites
SCF iter   1: F=-21317.343483 eV  dr2=1.90e1  M=0.333 μB ∫|m|=2.733 μB
SCF iter   2: F=-21325.323534 eV  dr2=7.49e0  M=0.000 μB ∫|m|=1.682 μB
SCF iter  10: F=-21327.521824 eV  dr2=4.31e-6  M=0.000 μB ∫|m|=0.065 μB
SCF iter  19: F=-21327.522563 eV  dr2=4.21e-13  M=0.000 μB ∫|m|=0.000 μB
SCF converged after 19 iterations
Magnetization: 0.0000 μB (25.0000 up, 25.0000 down)
Absolute magnetization: 0.0000 μB (∫|ρ↑−ρ↓|, with the PAW one-centre terms)
E sigma→0 (E₀):  -21327.522563 eV

Our DFT code, spin-polarised r²SCAN, polymorph S962, seeded moments: opposed 1 (some lines and columns)
Crystal: 17 atoms, lattice volume = 262.325 Å³
Starting moments: Σ|m| = 17 μB on 17 of 17 sites
SCF iter   1: F=-21317.232867 eV  dr2=1.78e1  M=0.000 μB ∫|m|=3.989 μB
SCF iter   2: F=-21324.317187 eV  dr2=7.27e0  M=0.000 μB ∫|m|=2.880 μB
SCF iter  10: F=-21327.521651 eV  dr2=7.01e-6  M=0.000 μB ∫|m|=0.072 μB
SCF iter  19: F=-21327.522563 eV  dr2=3.11e-12  M=0.000 μB ∫|m|=0.000 μB
SCF converged after 19 iterations
Magnetization: 0.0000 μB (25.0000 up, 25.0000 down)
Absolute magnetization: 0.0000 μB (∫|ρ↑−ρ↓|, with the PAW one-centre terms)
E sigma→0 (E₀):  -21327.522563 eV

Our DFT code, spin-polarised r²SCAN, polymorph S962, seeded moments: opposed 2 (some lines and columns)
Crystal: 17 atoms, lattice volume = 262.325 Å³
Starting moments: Σ|m| = 17 μB on 17 of 17 sites
SCF iter   1: F=-21317.113450 eV  dr2=1.80e1  M=0.000 μB ∫|m|=3.416 μB
SCF iter   2: F=-21324.433734 eV  dr2=7.30e0  M=0.000 μB ∫|m|=2.405 μB
SCF iter  10: F=-21327.521732 eV  dr2=5.83e-6  M=0.000 μB ∫|m|=0.063 μB
SCF iter  19: F=-21327.522563 eV  dr2=1.01e-12  M=0.000 μB ∫|m|=0.000 μB
SCF converged after 19 iterations
Magnetization: 0.0000 μB (25.0000 up, 25.0000 down)
Absolute magnetization: 0.0000 μB (∫|ρ↑−ρ↓|, with the PAW one-centre terms)
E sigma→0 (E₀):  -21327.522563 eV

Our DFT code, spin-polarised r²SCAN, polymorph S992 (state S976), seeded moments: parallel (some lines and columns)
Crystal: 17 atoms, lattice volume = 268.820 Å³
Starting moments: Σ|m| = 17 μB on 17 of 17 sites
SCF iter   1: F=-21317.559604 eV  dr2=1.88e1  M=0.333 μB ∫|m|=2.738 μB
SCF iter   2: F=-21325.390120 eV  dr2=7.42e0  M=0.000 μB ∫|m|=1.685 μB
SCF iter  10: F=-21327.507706 eV  dr2=4.60e-6  M=0.000 μB ∫|m|=0.068 μB
SCF iter  18: F=-21327.508512 eV  dr2=1.32e-11  M=0.000 μB ∫|m|=0.000 μB
SCF converged after 18 iterations
Magnetization: 0.0000 μB (25.0000 up, 25.0000 down)
Absolute magnetization: 0.0000 μB (∫|ρ↑−ρ↓|, with the PAW one-centre terms)
E sigma→0 (E₀):  -21327.508512 eV

Our DFT code, spin-polarised r²SCAN, polymorph S992 (state S976), seeded moments: opposed 1 (some lines and columns)
Crystal: 17 atoms, lattice volume = 268.820 Å³
Starting moments: Σ|m| = 17 μB on 17 of 17 sites
SCF iter   1: F=-21317.551798 eV  dr2=1.72e1  M=0.000 μB ∫|m|=3.849 μB
SCF iter   2: F=-21324.275249 eV  dr2=7.20e0  M=0.000 μB ∫|m|=2.835 μB
SCF iter  10: F=-21327.507528 eV  dr2=8.79e-6  M=0.000 μB ∫|m|=0.072 μB
SCF iter  19: F=-21327.508512 eV  dr2=1.52e-12  M=0.000 μB ∫|m|=0.000 μB
SCF converged after 19 iterations
Magnetization: 0.0000 μB (25.0000 up, 25.0000 down)
Absolute magnetization: 0.0000 μB (∫|ρ↑−ρ↓|, with the PAW one-centre terms)
E sigma→0 (E₀):  -21327.508512 eV

Our DFT code, spin-polarised r²SCAN, polymorph S992 (state S976), seeded moments: opposed 2 (some lines and columns)
Crystal: 17 atoms, lattice volume = 268.820 Å³
Starting moments: Σ|m| = 17 μB on 17 of 17 sites
SCF iter   1: F=-21317.522497 eV  dr2=1.75e1  M=-0.000 μB ∫|m|=3.335 μB
SCF iter   2: F=-21324.448640 eV  dr2=7.28e0  M=0.000 μB ∫|m|=2.371 μB
SCF iter  10: F=-21327.507695 eV  dr2=6.58e-6  M=0.000 μB ∫|m|=0.062 μB
SCF iter  19: F=-21327.508512 eV  dr2=1.22e-12  M=0.000 μB ∫|m|=0.000 μB
SCF converged after 19 iterations
Magnetization: 0.0000 μB (25.0000 up, 25.0000 down)
Absolute magnetization: 0.0000 μB (∫|ρ↑−ρ↓|, with the PAW one-centre terms)
E sigma→0 (E₀):  -21327.508512 eV
